# A search for the easiest sulfiding for F3-1: Sr5Ti9Hg3PbO27

Its self-consistent runs, the preliminary ones and those for corrections included. Energies and band edges depend on the cutoff and k-points, and different programs and functionals share no zero
| Program | Functional | Cutoff (eV) | Cell | Å³/atom | k-points | Energy (eV) | Pressure (GPa) | Largest force (eV/Å) |
| --- | --- | --- | --- | --- | --- | --- | --- | --- |
| VASP | r2scan+rvv10 (spin) | 500 | Hg4O4 | 16.745 | 16 | −221.33204 |  | 0.0650 |
| VASP | r2scan+rvv10 | 600 | Hg4O4 | 16.084 | 10 | −221.40338 | 0.040 | 0.0021 |
| VASP | r2scan+rvv10 | 600 | Hg4O4 | 16.084 | 36 | −221.39152 | 0.082 | 0.0040 |
| VASP | r2scan+rvv10 (spin) | 500 | Ti4O8 | 10.222 | 16 | −146.40333 |  | 0.0331 |
| VASP | r2scan+rvv10 | 600 | Ti4O8 | 10.145 | 12 | −146.45188 | 0.024 | 0.0081 |
| VASP | r2scan+rvv10 | 600 | Ti4O8 | 10.145 | 39 | −146.45347 | 0.033 | 0.0082 |
| VASP | r2scan+rvv10 (spin) | 500 | Ti6Pb2O14 | 12.158 | 10 | −348.07839 |  | 0.0840 |
| VASP | r2scan+rvv10 | 600 | Ti6Pb2O14 | 12.046 | 6 | −348.16093 | 0.039 | 0.0186 |
| VASP | r2scan+rvv10 | 600 | Ti6Pb2O14 | 12.046 | 28 | −348.16298 | 0.028 | 0.0180 |
| VASP | r2scan+rvv10 (spin) | 500 | Sr2Ti2O6 | 11.924 | 12 | −138.81966 |  | 0.0113 |
| VASP | r2scan+rvv10 | 600 | Sr2Ti2O6 | 11.824 | 6 | −138.82497 | 0.016 | 0.0024 |
| VASP | r2scan+rvv10 | 600 | Sr2Ti2O6 | 11.824 | 27 | −138.84486 | −0.049 | 0.0079 |
| VASP | r2scan+rvv10 (spin) | 500 | Ti2O4 | 10.403 | 15 | −73.14892 |  | 0.0108 |
| VASP | r2scan+rvv10 | 600 | Ti2O4 | 10.331 | 12 | −73.17050 | 0.100 | 0.0048 |
| VASP | r2scan+rvv10 | 600 | Ti2O4 | 10.331 | 42 | −73.17343 | 0.074 | 0.0068 |
| VASP | r2scan+rvv10 | 600 | S1H2 | 650.000 | 1 | −14.82476 | −0.001 | 0.0002 |
| VASP | r2scan+rvv10 | 600 | O1H2 | 650.000 | 1 | −15.06425 | −0.002 | 0.0013 |
| VASP | r2scan+rvv10 | 600 | O1H2 | 650.000 | 1 | −15.06427 | −0.002 | 0.0012 |
| VASP | r2scan+rvv10 (spin) | 500 | Hg3S3 | 25.115 | 7 | −170.94647 |  | 0.0674 |
| VASP | r2scan+rvv10 | 600 | Hg3S3 | 23.962 | 7 | −170.99337 | 0.069 | 0.0015 |
| VASP | r2scan+rvv10 | 600 | Hg3S3 | 23.962 | 28 | −171.01184 | 0.075 | 0.0228 |
| VASP | r2scan+rvv10 (spin) | 500 | Pb4S4 | 26.762 | 12 | −259.18728 |  | 0.0161 |
| VASP | r2scan+rvv10 | 600 | Pb4S4 | 26.123 | 8 | −259.20565 | −0.004 | 0.0071 |
| VASP | r2scan+rvv10 | 600 | Pb4S4 | 26.123 | 27 | −258.96889 | 0.424 | 0.0062 |
| VASP | r2scan+rvv10 | 600 | Pb4S4 | 26.254 | 27 | −258.98092 | 0.037 | 0.0013 |
| VASP | r2scan+rvv10 (spin) | 500 | Sr4S4O16 | 12.811 | 10 | −261.16329 |  | 0.1912 |
| VASP | r2scan+rvv10 | 600 | Sr4S4O16 | 12.583 | 6 | −261.28341 | −0.079 | 0.0246 |
| VASP | r2scan+rvv10 | 600 | Sr4S4O16 | 12.583 | 20 | −261.28513 | −0.140 | 0.0246 |
| VASP | r2scan+rvv10 (spin) | 500 | Pb1S1 | 26.955 | 10 | −64.74354 |  | 0.0000 |
| VASP | r2scan+rvv10 | 600 | Pb1S1 | 26.323 | 8 | −64.73047 | 0.010 | 0.0000 |
| VASP | r2scan+rvv10 | 600 | Pb1S1 | 26.216 | 10 | −64.75330 | −0.006 | 0.0000 |
| VASP | r2scan+rvv10 | 600 | Pb1S1 | 26.216 | 20 | −64.74488 | 0.151 | 0.0000 |
| VASP | r2scan+rvv10 (spin) | 500 | Sr1Ti1O3 | 11.953 | 10 | −69.40312 |  | 0.0000 |
| VASP | r2scan+rvv10 | 600 | Sr1Ti1O3 | 11.838 | 8 | −69.41025 | 0.042 | 0.0000 |
| VASP | r2scan+rvv10 | 600 | Sr1Ti1O3 | 11.838 | 28 | −69.42068 | −0.004 | 0.0000 |
